# The study of a defect in HSE06 for S11: Lu3B8Sb5O24

Its self-consistent runs, the preliminary ones and those for corrections included. Energies and band edges depend on the cutoff and k-points, and different programs and functionals share no zero. A gap that is reported also takes in k-points off these meshes
| Program | Functional | Cutoff (eV) | Cell | Å³/atom | k-points | Energy (eV) | Band edges on its mesh (eV) | Pressure (GPa) | Largest force (eV/Å) |
| --- | --- | --- | --- | --- | --- | --- | --- | --- | --- |
| Our DFT code | r2scan+rvv10 | 500 | Lu3Sb5B8O24 | 11.926 | 14 | −91634.54629 | 7.5419 11.6650 | −0.501 | 0.1521 |
| Our DFT code | r2scan+rvv10 | 500 | Lu3Sb5B8O24 | 11.877 | 14 | −91634.55394 | 7.6139 11.7328 | −0.002 | 0.0058 |
| Our DFT code | r2scan+rvv10 | 500 | Lu3Sb5B8O24 | 11.877 | 42 | −91634.55396 | 7.6107 11.7216 | −0.002 | 0.0058 |
| Our DFT code | r2scan (the frozen core as stored) | 500 | Lu3Sb5B8O24 | 11.877 | 14 | −91660.23991 | 7.6242 11.7837 | 1.092 | 0.0841 |
| Our DFT code | r2scan (the frozen core as stored) | 500 | Lu3Sb5B8O24 | 11.877 | 42 | −91660.23993 | 7.6209 11.7727 | 1.092 | 0.0841 |
| Our DFT code | r2scan (the frozen core as stored) | 500 | Lu3Sb5B8O24 | 11.877 | 42 | −91660.23993 | 7.6209 11.7727 |  |  |
| Our DFT code | hse06 (the frozen core as stored) | 500 | Lu3Sb5B8O24 | 11.877 | 7 | −91533.62215 | 7.0656 12.0483 |  |  |
| Our DFT code | r2scan (the frozen core as stored) | 500 | Lu3Sb5B8O24 | 11.877 | 23 | −91660.23988 | 7.6242 11.7855 | 1.092 | 0.0841 |
| VASP | r2scan | 420 | Lu3Sb5B8O24 | 11.877 | 23 | −543.18105 |  | −0.843 | 0.1047 |
| VASP | r2scan+rvv10 | 420 | Lu3Sb5B8O24 | 11.877 | 23 | −535.54865 |  | −1.916 | 0.1278 |
| Our DFT code | r2scan | 500 | Lu3Sb5B8O24 | 11.877 | 14 | −91660.21473 | 7.6264 11.7847 | 1.146 | 0.0688 |
| Our DFT code | r2scan | 500 | Lu3Sb5B8O24 | 11.877 | 42 | −91660.21475 | 7.6231 11.7736 | 1.146 | 0.0688 |
| Our DFT code | r2scan | 500 | Lu3Sb5B8O24 | 11.877 | 14 | −91660.21473 | 7.6264 11.7847 |  |  |
| VASP | r2scan+rvv10 | 420 | Lu3Sb5B8O24 | 11.877 | 23 | −535.54865 |  | −1.908 | 0.1277 |

Its other runs
| Program | Run | Functional | Cutoff or basis | Atoms | k-mesh | Charge | Energy (eV) | Levels round the gap (eV) |
| --- | --- | --- | --- | --- | --- | --- | --- | --- |
| VASP | supercell | pbesol | 420 eV | 80 | one point |  | −623.24928 | 3.123 3.259 6.937 7.000 |
| VASP | supercell | pbesol | 420 eV | 79 | one point | +2 | −623.29114 | 3.049 3.175 6.372 6.721 |
| VASP | supercell | pbesol | 420 eV | 79 | one point | +2 | −623.61976 | 3.024 3.237 6.418 6.724 |
| VASP | supercell | pbesol | 420 eV | 79 | one point | +2 | −623.75567 | 3.073 3.259 6.471 6.743 |
| VASP | supercell | pbesol | 420 eV | 79 | one point |  | −613.32153 | 3.163 4.027 6.657 6.832 |
| VASP | supercell | pbesol | 420 eV | 79 | one point | -2 | −602.16544 | 3.704 4.270 6.226 6.852 |
| VASP | supercell | pbesol | 420 eV | 79 | one point | -4 | −591.53171 | 3.977 4.573 6.840 6.883 |
| VASP | supercell | pbesol | 420 eV | 79 | one point |  | −613.31810 | 3.170 4.032 6.665 6.844 |
| VASP | supercell | pbesol | 420 eV | 79 | one point |  | −613.31934 | 3.158 4.056 6.670 6.865 |
| VASP | supercell | pbesol | 420 eV | 79 | one point | -2 | −602.16328 | 3.699 4.267 6.227 6.859 |
| VASP | supercell | pbesol | 420 eV | 79 | one point | -4 | −591.52838 | 3.963 4.560 6.836 6.884 |
| VASP | supercell | pbesol | 420 eV | 79 | one point |  | −613.32107 | 3.167 4.028 6.666 6.839 |
| VASP | supercell | pbesol | 420 eV | 79 | one point | -2 | −602.16438 | 3.692 4.264 6.220 6.859 |
| VASP | supercell | pbesol | 420 eV | 79 | one point | -4 | −591.52802 | 3.978 4.584 6.837 6.879 |
| VASP | supercell | pbesol | 420 eV | 79 | one point | -3 | −596.63564 | 3.995 5.000 6.841 6.910; 3.867 4.095 5.631 6.870 |
| VASP | supercell | pbesol | 420 eV | 79 | one point | -3 | −596.63306 | 3.955 4.957 6.828 6.892; 3.848 4.055 5.588 6.854 |
| VASP | supercell | pbesol | 420 eV | 79 | one point | -3 | −596.63632 | 4.009 5.008 6.842 6.904; 3.877 4.109 5.638 6.870 |
| VASP | supercell | pbesol | 420 eV | 79 | one point | -1 | −607.15309 | 3.870 5.361 6.363 6.772; 3.131 3.991 6.018 6.461 |
| VASP | supercell | pbesol | 420 eV | 79 | one point | -1 | −607.11673 | 3.852 4.928 6.588 6.893; 3.184 4.065 5.506 6.670 |
| VASP | supercell | pbesol | 420 eV | 79 | one point | -1 | −607.15251 | 3.881 5.369 6.384 6.775; 3.134 4.003 6.027 6.482 |
| VASP | supercell | pbesol | 420 eV | 79 | one point | +1 | −617.70404 | 3.150 4.347 6.683 6.945; 3.056 3.154 5.074 6.757 |
| VASP | supercell | pbesol | 420 eV | 79 | one point | +1 | −617.70331 | 3.162 4.376 6.700 6.946; 3.067 3.165 5.118 6.773 |
| VASP | supercell | pbesol | 420 eV | 79 | one point | +1 | −617.70037 | 3.151 4.343 6.685 6.944; 3.068 3.155 5.042 6.768 |
| VASP | supercell | r2scan+rvv10 | 420 eV | 80 | one point |  | −1071.13467 | 2.942 3.063 7.268 7.317 |
| VASP | supercell | r2scan+rvv10 | 420 eV | 79 | one point | +2 | −1070.60696 | 2.856 3.046 6.694 7.025 |
| VASP | supercell | r2scan+rvv10 | 420 eV | 79 | one point |  | −1060.43376 | 2.953 3.972 6.935 7.180 |
| VASP | supercell | r2scan+rvv10 | 420 eV | 79 | one point | -2 | −1049.05086 | 3.559 4.159 6.434 7.130 |
| VASP | supercell | r2scan+rvv10 | 420 eV | 79 | one point | -4 | −1038.35266 | 3.835 4.591 7.102 7.197 |
| VASP | supercell | r2scan+rvv10 | 420 eV | 79 | one point | -3 | −1043.60396 | 3.746 4.654 7.117 7.187; 3.698 3.852 5.860 7.162 |
| VASP | supercell | r2scan+rvv10 | 420 eV | 79 | one point | -1 | −1054.16068 | 3.731 4.655 6.893 7.209; 2.992 4.030 5.765 7.002 |
| VASP | supercell | r2scan+rvv10 | 420 eV | 79 | one point | +1 | −1065.00093 | 2.977 4.171 7.040 7.269; 2.907 2.981 5.520 7.109 |
| VASP | supercell | pbesol | 420 eV | 80 | one point |  | −623.24769 | 3.124 3.262 6.931 6.996 |
| VASP | supercell | hse06 | 420 eV | 79 | one point | +2 | −723.09005 | 2.297 2.502 6.993 7.333 |
| VASP | supercell | hse06 | 420 eV | 80 | one point |  | −724.60394 | 2.378 2.497 7.575 7.630 |
| VASP | supercell | hse06 | 420 eV | 79 | one point | +1 | −717.39229 | 2.423 3.789 7.335 7.574; 2.347 2.427 5.758 7.418 |
| VASP | supercell | hse06 | 420 eV | 79 | one point |  | −712.87808 | 2.387 3.539 7.251 7.482 |
| VASP | supercell | hse06 | 420 eV | 79 | one point | -1 | −706.46268 | 3.237 4.245 7.185 7.495; 2.426 3.618 5.940 7.297 |
| VASP | supercell | hse06 | 420 eV | 79 | one point | -2 | −701.34884 | 3.040 3.773 6.705 7.401 |
| VASP | supercell | hse06 | 420 eV | 79 | one point | -3 | −695.93078 | 3.320 4.304 7.396 7.477; 3.205 3.437 6.092 7.455 |
| VASP | supercell | hse06 | 420 eV | 79 | one point | -4 | −690.72108 | 3.389 4.271 7.384 7.482 |
